# A shear to the peak of the stress for F1-1: Na4Tl2Zn12Ag3Hg3Au36

Its self-consistent runs, the preliminary ones and those for corrections included. Energies and band edges depend on the program, functional, cutoff and k-points
| Program | Functional | Cutoff (eV) | Cell | Å³/atom | k-points | Energy (eV) | Pressure (GPa) | Largest force (eV/Å) |
| --- | --- | --- | --- | --- | --- | --- | --- | --- |
| Our DFT code | r2scan+rvv10 | 500 | Na4Ag3Au36Hg3Zn12Tl2 | 17.063 | 23 | −606824.85295 | −0.003 | 0.0017 |
| Our DFT code | r2scan+rvv10 | 500 | Na4Ag3Au36Hg3Zn12Tl2 | 17.063 | 50 | −606824.85988 | 0.019 | 0.0213 |
| Our DFT code | r2scan+rvv10 | 500 | Na4Ag3Au36Hg3Zn12Tl2 | 17.063 | 42 | −606824.84541 | −0.025 | 0.0021 |
| Our DFT code | r2scan+rvv10 | 500 | Na4Ag3Au36Hg3Zn12Tl2 | 17.233 | 42 | −606824.79449 | −1.042 | 0.0006 |
| Our DFT code | r2scan+rvv10 | 500 | Na4Ag3Au36Hg3Zn12Tl2 | 17.233 | 42 | −606824.80673 | −1.102 | 0.0004 |
| Our DFT code | r2scan+rvv10 | 500 | Na4Ag3Au36Hg3Zn12Tl2 | 17.233 | 42 | −606824.79582 | −1.128 | 0.0007 |
| Our DFT code | r2scan+rvv10 | 500 | Na4Ag3Au36Hg3Zn12Tl2 | 17.063 | 42 | −606824.84200 | −0.025 | 0.0006 |
| Our DFT code | r2scan+rvv10 | 500 | Na4Ag3Au36Hg3Zn12Tl2 | 17.063 | 42 | −606824.83318 | −0.012 | 0.0018 |
| Our DFT code | r2scan+rvv10 | 500 | Na4Ag3Au36Hg3Zn12Tl2 | 17.055 | 42 | −606824.84826 | 0.011 | 0.0009 |
| Our DFT code | r2scan+rvv10 | 500 | Na4Ag3Au36Hg3Zn12Tl2 | 17.057 | 42 | −606824.84830 | −0.004 | 0.0016 |
| Our DFT code | r2scan+rvv10 | 500 | Na4Ag3Au36Hg3Zn12Tl2 | 17.057 | 42 | −606824.84828 | −0.001 | 0.0015 |
| Our DFT code | r2scan+rvv10 | 500 | Na4Ag3Au36Hg3Zn12Tl2 | 17.037 | 42 | −606824.74541 | 0.104 | 0.0014 |
| Our DFT code | r2scan+rvv10 | 500 | Na4Ag3Au36Hg3Zn12Tl2 | 17.055 | 42 | −606824.74718 | −0.016 | 0.0011 |
| Our DFT code | r2scan+rvv10 | 500 | Na4Ag3Au36Hg3Zn12Tl2 | 17.053 | 42 | −606824.74742 | −0.006 | 0.0025 |
| Our DFT code | r2scan+rvv10 | 500 | Na4Ag3Au36Hg3Zn12Tl2 | 17.052 | 42 | −606824.74748 | 0.002 | 0.0016 |
| Our DFT code | r2scan+rvv10 | 500 | Na4Ag3Au36Hg3Zn12Tl2 | 17.045 | 42 | −606824.54808 | 0.233 | 0.0022 |
| Our DFT code | r2scan+rvv10 | 500 | Na4Ag3Au36Hg3Zn12Tl2 | 17.089 | 42 | −606824.57889 | 0.021 | 0.0006 |
| Our DFT code | r2scan+rvv10 | 500 | Na4Ag3Au36Hg3Zn12Tl2 | 17.104 | 42 | −606824.58197 | 0.048 | 0.0009 |
| Our DFT code | r2scan+rvv10 | 500 | Na4Ag3Au36Hg3Zn12Tl2 | 17.105 | 42 | −606824.58499 | −0.014 | 0.0022 |
| Our DFT code | r2scan+rvv10 | 500 | Na4Ag3Au36Hg3Zn12Tl2 | 17.103 | 42 | −606824.58502 | −0.000 | 0.0018 |
